# Self-consistent phonons for S1: CsZnCuF4

Its self-consistent runs, the preliminary ones and those for corrections included. Energies and band edges depend on the cutoff and k-points, and different programs and functionals share no zero. A gap that is reported also takes in k-points off these meshes
| Program | Functional | Cutoff (eV) | Cell | Å³/atom | k-points | Energy (eV) | Band edges on its mesh (eV) | Pressure (GPa) | Largest force (eV/Å) |
| --- | --- | --- | --- | --- | --- | --- | --- | --- | --- |
| Our DFT code | r2scan+rvv10 | 500 | Cs4Cu4Zn4F16 | 16.087 | 10 | −75522.70652 | 5.9349 7.7145 | −0.192 | 0.0276 |
| Our DFT code | r2scan+rvv10 | 500 | Cs4Cu4Zn4F16 | 16.055 | 10 | −75522.70760 | 5.9593 7.7485 | 0.003 | 0.0029 |
| Our DFT code | r2scan+rvv10 | 500 | Cs4Cu4Zn4F16 | 16.055 | 30 | −75522.70753 | 5.9593 7.7485 | 0.003 | 0.0029 |
| Our DFT code | r2scan+rvv10 | 500 | Cs4Cu4Zn4F16 | 16.055 | 12 | −75522.70748 | 5.9460 7.8570 | 0.003 | 0.0029 |
| Our DFT code | r2scan+rvv10 | 500 | Cs8Cu8Zn8F32 | 16.764 | 6 | −151039.95721 | 5.7451 7.2453 | 0.299 | 3.0385 |
| Our DFT code | r2scan+rvv10 | 500 | Cs8Cu8Zn8F32 | 16.764 | 6 | −151040.75453 | 5.4974 7.0244 | −0.723 | 3.2334 |
| Our DFT code | r2scan+rvv10 | 500 | Cs8Cu8Zn8F32 | 16.764 | 6 | −151040.85202 | 5.3321 7.0896 | −1.315 | 3.1983 |
| Our DFT code | r2scan+rvv10 | 500 | Cs8Cu8Zn8F32 | 16.764 | 6 | −151041.00843 | 5.4742 7.1040 | −0.356 | 3.3994 |
| Our DFT code | r2scan+rvv10 | 500 | Cs8Cu8Zn8F32 | 16.764 | 6 | −151040.01750 | 5.6164 7.3228 | 0.466 | 4.1256 |
| Our DFT code | r2scan+rvv10 | 500 | Cs8Cu8Zn8F32 | 16.764 | 6 | −151040.00523 | 5.3333 7.0490 | −0.925 | 2.7273 |
| Our DFT code | r2scan+rvv10 | 500 | Cs8Cu8Zn8F32 | 16.764 | 6 | −151040.98456 | 5.5743 7.3912 | 0.098 | 2.5541 |
| Our DFT code | r2scan+rvv10 | 500 | Cs8Cu8Zn8F32 | 16.764 | 6 | −151041.55257 | 5.5195 7.2086 | −0.812 | 1.8197 |
| Our DFT code | r2scan+rvv10 | 500 | Cs8Cu8Zn8F32 | 16.764 | 6 | −151041.68500 | 5.4108 6.9708 | −1.632 | 1.7703 |
| Our DFT code | r2scan+rvv10 | 500 | Cs8Cu8Zn8F32 | 16.764 | 6 | −151040.49669 | 5.3560 7.2001 | −0.303 | 4.1019 |
| Our DFT code | r2scan+rvv10 | 500 | Cs8Cu8Zn8F32 | 16.764 | 6 | −151040.68232 | 5.3159 7.1873 | −0.425 | 2.7038 |
| Our DFT code | r2scan+rvv10 | 500 | Cs8Cu8Zn8F32 | 16.764 | 6 | −151039.64358 | 5.6913 7.2651 | −0.036 | 5.4659 |
| Our DFT code | r2scan+rvv10 | 500 | Cs8Cu8Zn8F32 | 16.764 | 6 | −151040.77090 | 5.3109 7.2341 | −0.353 | 2.0807 |
| Our DFT code | r2scan+rvv10 | 500 | Cs8Cu8Zn8F32 | 16.764 | 6 | −151040.25880 | 5.6101 7.0143 | −0.743 | 3.7200 |
